# The sliding calculation for F3-1: Ti2Si3Se9O

Its self-consistent runs, the preliminary ones and those for corrections included. Energies and band edges depend on the cutoff and k-points, and different programs and functionals share no zero
| Program | Functional | Cutoff (eV) | Cell | Å³/atom | k-points | Energy (eV) | Pressure (GPa) | Largest force (eV/Å) |
| --- | --- | --- | --- | --- | --- | --- | --- | --- |
| VASP | r2scan+rvv10 | 600 | Ti2Si3O1Se9 | 24.146 | 74 | −204.04990 | −0.013 | 0.0220 |
| VASP | r2scan+rvv10 | 600 | Ti2Si3O1Se9 | 33.996 | 82 | −203.16546 | 0.213 | 0.8866 |
| VASP | r2scan+rvv10 | 600 | Ti2Si3O1Se9 | 24.662 | 74 | −204.03549 | −0.169 | 0.0710 |
| VASP | r2scan+rvv10 | 600 | Ti2Si3O1Se9 | 34.961 | 82 | −203.30365 | 0.026 | 0.4394 |
| VASP | r2scan+rvv10 | 600 | Ti2Si3O1Se9 | 35.446 | 82 | −203.33481 | −0.031 | 0.3017 |
| VASP | r2scan+rvv10 | 600 | Ti2Si3O1Se9 | 36.493 | 82 | −203.35397 | −0.099 | 0.2206 |
| VASP | r2scan+rvv10 | 600 | Ti2Si3O1Se9 | 28.554 | 82 | −203.46985 | 0.110 | 0.6619 |
| VASP | r2scan+rvv10 | 600 | Ti2Si3O1Se9 | 29.247 | 82 | −203.53219 | −0.046 | 0.4167 |
| VASP | r2scan+rvv10 | 600 | Ti2Si3O1Se9 | 30.080 | 82 | −203.54836 | −0.151 | 0.2246 |
| VASP | r2scan+rvv10 | 600 | Ti2Si3O1Se9 | 29.829 | 82 | −203.48367 | 0.070 | 0.4653 |
| VASP | r2scan+rvv10 | 600 | Ti2Si3O1Se9 | 30.304 | 82 | −203.51180 | −0.018 | 0.3325 |
| VASP | r2scan+rvv10 | 600 | Ti2Si3O1Se9 | 30.948 | 82 | −203.52219 | −0.097 | 0.2458 |
| VASP | r2scan+rvv10 | 600 | Ti2Si3O1Se9 | 25.833 | 82 | −203.51720 | 0.352 | 0.5397 |
| VASP | r2scan+rvv10 | 600 | Ti2Si3O1Se9 | 26.915 | 82 | −203.66851 | −0.058 | 0.1976 |
| VASP | r2scan+rvv10 | 600 | Ti2Si3O1Se9 | 27.466 | 82 | −203.67966 | −0.164 | 0.1359 |
| VASP | r2scan+rvv10 | 600 | Ti2Si3O1Se9 | 33.549 | 82 | −203.18586 | 0.216 | 0.8992 |
| VASP | r2scan+rvv10 | 600 | Ti2Si3O1Se9 | 34.458 | 82 | −203.30942 | 0.037 | 0.4771 |
| VASP | r2scan+rvv10 | 600 | Ti2Si3O1Se9 | 34.940 | 82 | −203.34045 | −0.023 | 0.3348 |
| VASP | r2scan+rvv10 | 600 | Ti2Si3O1Se9 | 36.073 | 82 | −203.36061 | −0.100 | 0.2561 |
| VASP | r2scan+rvv10 | 600 | Ti2Si3O1Se9 | 27.934 | 82 | −203.41770 | 0.149 | 0.8429 |
| VASP | r2scan+rvv10 | 600 | Ti2Si3O1Se9 | 28.665 | 82 | −203.49096 | −0.017 | 0.5084 |
| VASP | r2scan+rvv10 | 600 | Ti2Si3O1Se9 | 29.898 | 82 | −203.51427 | −0.160 | 0.1983 |
| VASP | r2scan+rvv10 | 600 | Ti2Si3O1Se9 | 29.519 | 82 | −203.51635 | −0.130 | 0.2667 |
| VASP | r2scan+rvv10 | 600 | Ti2Si3O1Se9 | 31.034 | 82 | −203.39942 | 0.086 | 0.4466 |
| VASP | r2scan+rvv10 | 600 | Ti2Si3O1Se9 | 31.606 | 82 | −203.44260 | −0.013 | 0.2796 |
| VASP | r2scan+rvv10 | 600 | Ti2Si3O1Se9 | 32.629 | 82 | −203.46196 | −0.114 | 0.1791 |
| VASP | r2scan+rvv10 | 600 | Ti2Si3O1Se9 | 24.318 | 82 | −203.79985 | 0.220 | 0.3253 |
| VASP | r2scan+rvv10 | 600 | Ti2Si3O1Se9 | 25.000 | 82 | −203.85031 | −0.035 | 0.2243 |
| VASP | r2scan+rvv10 | 600 | Ti2Si3O1Se9 | 33.066 | 82 | −203.16365 | 0.203 | 0.9675 |
| VASP | r2scan+rvv10 | 600 | Ti2Si3O1Se9 | 33.976 | 82 | −203.29296 | 0.039 | 0.5381 |
| VASP | r2scan+rvv10 | 600 | Ti2Si3O1Se9 | 34.503 | 82 | −203.33152 | −0.023 | 0.3713 |
| VASP | r2scan+rvv10 | 600 | Ti2Si3O1Se9 | 34.833 | 82 | −203.34600 | −0.052 | 0.2918 |
| VASP | r2scan+rvv10 | 600 | Ti2Si3O1Se9 | 35.832 | 82 | −203.35964 | −0.107 | 0.2042 |
| VASP | r2scan+rvv10 | 600 | Ti2Si3O1Se9 | 31.654 | 82 | −203.25217 | 0.194 | 0.8870 |
| VASP | r2scan+rvv10 | 600 | Ti2Si3O1Se9 | 32.350 | 82 | −203.32636 | 0.070 | 0.6117 |
| VASP | r2scan+rvv10 | 600 | Ti2Si3O1Se9 | 32.815 | 82 | −203.35690 | 0.009 | 0.4676 |
| VASP | r2scan+rvv10 | 600 | Ti2Si3O1Se9 | 33.135 | 82 | −203.37078 | −0.025 | 0.3858 |
| VASP | r2scan+rvv10 | 600 | Ti2Si3O1Se9 | 27.349 | 82 | −203.46918 | 0.174 | 0.6483 |
| VASP | r2scan+rvv10 | 600 | Ti2Si3O1Se9 | 28.193 | 82 | −203.56114 | −0.051 | 0.3102 |
| VASP | r2scan+rvv10 | 600 | Ti2Si3O1Se9 | 28.937 | 82 | −203.57688 | −0.156 | 0.1525 |
| VASP | r2scan+rvv10 | 600 | Ti2Si3O1Se9 | 27.866 | 74 | −203.59591 | 0.020 | 0.3500 |
| VASP | r2scan+rvv10 | 600 | Ti2Si3O1Se9 | 28.207 | 74 | −203.60943 | −0.053 | 0.2661 |
| VASP | r2scan+rvv10 | 600 | Ti2Si3O1Se9 | 28.568 | 74 | −203.61351 | −0.110 | 0.2195 |
| VASP | r2scan+rvv10 | 600 | Ti2Si3O1Se9 | 29.725 | 82 | −203.54300 | 0.007 | 0.3868 |
| VASP | r2scan+rvv10 | 600 | Ti2Si3O1Se9 | 30.091 | 82 | −203.55867 | −0.058 | 0.2848 |
| VASP | r2scan+rvv10 | 600 | Ti2Si3O1Se9 | 30.494 | 82 | −203.56363 | −0.111 | 0.1985 |
| VASP | r2scan+rvv10 | 600 | Ti2Si3O1Se9 | 34.410 | 82 | −203.08998 | 0.270 | 1.0506 |
| VASP | r2scan+rvv10 | 600 | Ti2Si3O1Se9 | 35.529 | 82 | −203.28042 | 0.031 | 0.4490 |
| VASP | r2scan+rvv10 | 600 | Ti2Si3O1Se9 | 37.324 | 82 | −203.33433 | −0.104 | 0.2335 |
| VASP | r2scan+rvv10 | 600 | Ti2Si3O1Se9 | 36.996 | 82 | −203.33516 | −0.092 | 0.2370 |
| VASP | r2scan+rvv10 | 600 | Ti2Si3O1Se9 | 31.654 | 74 | −203.44117 | 0.073 | 0.3940 |
| VASP | r2scan+rvv10 | 600 | Ti2Si3O1Se9 | 32.002 | 74 | −203.45717 | 0.017 | 0.3437 |
| VASP | r2scan+rvv10 | 600 | Ti2Si3O1Se9 | 32.942 | 74 | −203.46918 | −0.083 | 0.3103 |
| VASP | r2scan+rvv10 | 600 | Ti2Si3O1Se9 | 29.967 | 74 | −203.31685 | 0.182 | 0.9453 |
| VASP | r2scan+rvv10 | 600 | Ti2Si3O1Se9 | 30.934 | 74 | −203.44537 | −0.040 | 0.4397 |
| VASP | r2scan+rvv10 | 600 | Ti2Si3O1Se9 | 31.968 | 74 | −203.47171 | −0.147 | 0.1778 |
| VASP | r2scan+rvv10 | 600 | Ti2Si3O1Se9 | 29.381 | 74 | −203.34067 | 0.180 | 0.8628 |
| VASP | r2scan+rvv10 | 600 | Ti2Si3O1Se9 | 30.294 | 74 | −203.45367 | −0.031 | 0.4146 |
| VASP | r2scan+rvv10 | 600 | Ti2Si3O1Se9 | 31.272 | 74 | −203.47768 | −0.139 | 0.2159 |
| VASP | r2scan+rvv10 | 600 | Ti2Si3O1Se9 | 27.452 | 74 | −203.62850 | 0.066 | 0.2629 |
| VASP | r2scan+rvv10 | 600 | Ti2Si3O1Se9 | 27.996 | 74 | −203.66167 | −0.072 | 0.1483 |
| VASP | r2scan+rvv10 | 600 | Ti2Si3O1Se9 | 28.334 | 74 | −203.66622 | −0.132 | 0.1455 |
| VASP | r2scan+rvv10 | 600 | Ti2Si3O1Se9 | 25.282 | 74 | −203.72404 | 0.161 | 0.6984 |
| VASP | r2scan+rvv10 | 600 | Ti2Si3O1Se9 | 25.837 | 74 | −203.75948 | −0.019 | 0.4687 |
| VASP | r2scan+rvv10 | 600 | Ti2Si3O1Se9 | 26.240 | 74 | −203.76474 | −0.113 | 0.3399 |
| VASP | r2scan+rvv10 | 600 | Ti2Si3O1Se9 | 30.514 | 74 | −203.58989 | −0.162 | 0.2530 |
| VASP | r2scan+rvv10 | 600 | Ti2Si3O1Se9 | 30.228 | 74 | −203.59741 | −0.138 | 0.2558 |
| VASP | r2scan+rvv10 | 600 | Ti2Si3O1Se9 | 29.856 | 74 | −203.60140 | −0.096 | 0.2590 |
| VASP | r2scan+rvv10 | 600 | Ti2Si3O1Se9 | 32.539 | 74 | −203.47314 | −0.126 | 0.1845 |
| VASP | r2scan+rvv10 | 600 | Ti2Si3O1Se9 | 24.187 | 74 | −203.73406 | 0.354 | 0.4413 |
| VASP | r2scan+rvv10 | 600 | Ti2Si3O1Se9 | 25.121 | 74 | −203.83684 | −0.045 | 0.1977 |
| VASP | r2scan+rvv10 | 600 | Ti2Si3O1Se9 | 25.455 | 74 | −203.84184 | −0.128 | 0.1444 |
| VASP | r2scan+rvv10 | 600 | Ti2Si3O1Se9 | 36.369 | 74 | −203.38810 | −0.121 | 0.2508 |
| VASP | r2scan+rvv10 | 600 | Ti2Si3O1Se9 | 36.180 | 74 | −203.39189 | −0.116 | 0.2545 |
| VASP | r2scan+rvv10 | 600 | Ti2Si3O1Se9 | 35.508 | 74 | −203.39875 | −0.082 | 0.2670 |
| VASP | r2scan+rvv10 | 600 | Ti2Si3O1Se9 | 35.681 | 74 | −203.33747 | −0.070 | 0.2544 |
| VASP | r2scan+rvv10 | 600 | Ti2Si3O1Se9 | 37.110 | 74 | −203.32205 | −0.081 | 0.2301 |
